# A comparison of methods: TiBe2Se3O10 (part 1 of 2)

The nominal charges in TiBe2Se3O10 are Ti +4, Be +2, Se +4 and O -2.

VASP's OUTCAR for polymorph S1, relaxed in r2SCAN+D3(BJ)
  FREE ENERGIE OF THE ION-ELECTRON SYSTEM (eV)
  ---------------------------------------------------
  free  energy   TOTEN  =      -156.69527324 eV
  energy  without entropy=     -156.69527324  energy(sigma->0) =     -156.69527324
 Edisp (eV)   -1.20888
  in kB      -2.61762    -2.62035    -2.68881     0.06636     0.02662     0.05715
  external pressure =       -2.64 kB  Pullay stress =        0.00 kB
 VOLUME and BASIS-vectors are now :
 -----------------------------------------------------------------------------
  energy-cutoff  :      600.00
  volume of cell :      212.36
      direct lattice vectors                 reciprocal lattice vectors
     4.516847122 -0.000116487  0.008548642     0.221433221 -0.068119065 -0.021984874
     2.063451683  6.707831599 -0.000658085     0.000118076  0.149037229 -0.060356950
     1.568913425  2.837634149  7.009936440    -0.000270028  0.000097063  0.142675790
  length of vectors
     4.516855213  7.018036623  7.723526771     0.232714875  0.160795121  0.142676079

VASP's OUTCAR for polymorph S1, relaxed in r2SCAN+D4
  FREE ENERGIE OF THE ION-ELECTRON SYSTEM (eV)
  ---------------------------------------------------
  free  energy   TOTEN  =      -156.62376557 eV
  energy  without entropy=     -156.62376557  energy(sigma->0) =     -156.62376557
  Edisp (eV):   -1.13382
  in kB      -2.74520    -2.75274    -2.75281     0.04811     0.01419     0.05855
  external pressure =       -2.75 kB  Pullay stress =        0.00 kB
 VOLUME and BASIS-vectors are now :
 -----------------------------------------------------------------------------
  energy-cutoff  :      600.00
  volume of cell :      212.98
      direct lattice vectors                 reciprocal lattice vectors
     4.519901091 -0.000244496  0.013400137     0.221305926 -0.068074133 -0.022204217
     2.064656493  6.712163533 -0.000179878     0.000186598  0.148924248 -0.060222605
     1.577406802  2.837639039  7.022074195    -0.000422311  0.000133720  0.142448895
  length of vectors
     4.519920961  7.022531293  7.736273880     0.232601435  0.160640059  0.142449583

VASP's OUTCAR for polymorph S1, relaxed in r2SCAN+rVV10
  FREE ENERGIE OF THE ION-ELECTRON SYSTEM (eV)
  ---------------------------------------------------
  free  energy   TOTEN  =      -152.73693594 eV
  energy  without entropy=     -152.73693594  energy(sigma->0) =     -152.73693594
  in kB      -3.17212    -3.33707    -3.00476     0.01201    -0.00023    -0.14920
  external pressure =       -3.17 kB  Pullay stress =        0.00 kB
 VOLUME and BASIS-vectors are now :
 -----------------------------------------------------------------------------
  energy-cutoff  :      600.00
  volume of cell :      212.02
      direct lattice vectors                 reciprocal lattice vectors
     4.512740640 -0.002742026 -0.013923175     0.221484758 -0.068173638 -0.022250378
     2.065832487  6.713289617 -0.005346597    -0.000096280  0.148939683 -0.060538024
     1.577634580  2.843236514  6.992610959     0.000440931 -0.000021862  0.142917508
  length of vectors
     4.512762952  7.023955433  7.711649160     0.232805117  0.160772792  0.142918190

VASP's OUTCAR for polymorph S4, relaxed in r2SCAN+D3(BJ)
  FREE ENERGIE OF THE ION-ELECTRON SYSTEM (eV)
  ---------------------------------------------------
  free  energy   TOTEN  =      -156.57371458 eV
  energy  without entropy=     -156.57371458  energy(sigma->0) =     -156.57371458
 Edisp (eV)   -1.19557
  in kB      -2.85679    -2.99795    -2.84616    -0.06248     0.03507     0.11842
  external pressure =       -2.90 kB  Pullay stress =        0.00 kB
 VOLUME and BASIS-vectors are now :
 -----------------------------------------------------------------------------
  energy-cutoff  :      600.00
  volume of cell :      215.16
      direct lattice vectors                 reciprocal lattice vectors
     5.005659219 -0.002582430  0.006114350     0.199684600  0.042804669  0.091175488
    -1.366249212  6.364756455  0.004141835     0.000002206  0.157073680  0.064535294
    -2.487052788 -2.772714673  6.748648035    -0.000180918 -0.000135182  0.148055614
  length of vectors
     5.005663620  6.509744911  7.708283112     0.223649612  0.169814443  0.148055786

VASP's OUTCAR for polymorph S4, relaxed in r2SCAN+D4
  FREE ENERGIE OF THE ION-ELECTRON SYSTEM (eV)
  ---------------------------------------------------
  free  energy   TOTEN  =      -156.50601937 eV
  energy  without entropy=     -156.50601937  energy(sigma->0) =     -156.50601937
  Edisp (eV):   -1.12324
  in kB      -2.98249    -3.23632    -2.93705    -0.05677     0.05595     0.22616
  external pressure =       -3.05 kB  Pullay stress =        0.00 kB
 VOLUME and BASIS-vectors are now :
 -----------------------------------------------------------------------------
  energy-cutoff  :      600.00
  volume of cell :      216.05
      direct lattice vectors                 reciprocal lattice vectors
     5.014654049 -0.000224146  0.008503922     0.199263211  0.042642898  0.090956958
    -1.365700095  6.371011532  0.005006647    -0.000102228  0.156888410  0.064417632
    -2.489622258 -2.775294408  6.755247077    -0.000250769 -0.000169959  0.147870830
  length of vectors
     5.014661265  6.515746293  7.715817592     0.223153338  0.169598393  0.147871140

VASP's OUTCAR for polymorph S4, relaxed in r2SCAN+rVV10
  FREE ENERGIE OF THE ION-ELECTRON SYSTEM (eV)
  ---------------------------------------------------
  free  energy   TOTEN  =      -152.59359116 eV
  energy  without entropy=     -152.59359116  energy(sigma->0) =     -152.59359116
  in kB      -2.95513    -2.82215    -2.80523     0.12296     0.04626    -0.03181
  external pressure =       -2.86 kB  Pullay stress =        0.00 kB
 VOLUME and BASIS-vectors are now :
 -----------------------------------------------------------------------------
  energy-cutoff  :      600.00
  volume of cell :      213.49
      direct lattice vectors                 reciprocal lattice vectors
     4.991287062 -0.001939855 -0.020696859     0.200742135  0.042971669  0.090751117
    -1.356626894  6.346395939 -0.004220826     0.000329022  0.157683022  0.064568235
    -2.462681596 -2.760800294  6.754739495     0.000615290  0.000230199  0.148362612
  length of vectors
     4.991330350  6.489776249  7.701514432     0.224454304  0.170391023  0.148364066

VASP's OUTCAR for polymorph S2, relaxed in r2SCAN+D3(BJ)
  FREE ENERGIE OF THE ION-ELECTRON SYSTEM (eV)
  ---------------------------------------------------
  free  energy   TOTEN  =      -156.63122772 eV
  energy  without entropy=     -156.63122772  energy(sigma->0) =     -156.63122772
 Edisp (eV)   -1.33256
  in kB      -2.88381    -2.83707    -2.98825     0.04677    -0.05231    -0.13635
  external pressure =       -2.90 kB  Pullay stress =        0.00 kB
 VOLUME and BASIS-vectors are now :
 -----------------------------------------------------------------------------
  energy-cutoff  :      600.00
  volume of cell :      193.47
      direct lattice vectors                 reciprocal lattice vectors
     4.911871581 -0.003539062  0.002585860     0.203596612  0.036999410  0.035009895
    -1.162974876  6.408334754 -0.009336315     0.000067335  0.156184079  0.085853373
    -0.443336951 -3.381350792  6.151686238    -0.000085480  0.000221485  0.162672637
  length of vectors
     4.911873536  6.513014052  7.033727632     0.209871936  0.178225343  0.162672810

VASP's OUTCAR for polymorph S2, relaxed in r2SCAN+D4
  FREE ENERGIE OF THE ION-ELECTRON SYSTEM (eV)
  ---------------------------------------------------
  free  energy   TOTEN  =      -156.54229597 eV
  energy  without entropy=     -156.54229597  energy(sigma->0) =     -156.54229597
  Edisp (eV):   -1.24088
  in kB      -2.89898    -2.85027    -3.02088     0.04248    -0.05738    -0.13661
  external pressure =       -2.92 kB  Pullay stress =        0.00 kB
 VOLUME and BASIS-vectors are now :
 -----------------------------------------------------------------------------
  energy-cutoff  :      600.00
  volume of cell :      193.89
      direct lattice vectors                 reciprocal lattice vectors
     4.913532847 -0.003987831  0.002723358     0.203530207  0.037021226  0.034984203
    -1.163952282  6.411925886 -0.013660767     0.000079155  0.156156652  0.085847765
    -0.443008626 -3.387255782  6.161809654    -0.000089780  0.000329838  0.162464848
  length of vectors
     4.913535220  6.516729633  7.045399675     0.209807081  0.178198611  0.162465208

VASP's OUTCAR for polymorph S2, relaxed in r2SCAN+rVV10
  FREE ENERGIE OF THE ION-ELECTRON SYSTEM (eV)
  ---------------------------------------------------
  free  energy   TOTEN  =      -152.69506727 eV
  energy  without entropy=     -152.69506727  energy(sigma->0) =     -152.69506727
  in kB      -4.03001    -4.12002    -3.92164     0.00032    -0.11408    -0.10372
  external pressure =       -4.02 kB  Pullay stress =        0.00 kB
 VOLUME and BASIS-vectors are now :
 -----------------------------------------------------------------------------
  energy-cutoff  :      600.00
  volume of cell :      193.28
      direct lattice vectors                 reciprocal lattice vectors
     4.911660497 -0.008715681 -0.004833117     0.203496567 -0.037007108 -0.035465044
     1.169707274  6.407503390  0.025609536     0.000202161  0.156335789 -0.076477939
     1.618682046  3.006673842  6.150505194     0.000159068 -0.000680033  0.162878841
  length of vectors
     4.911670608  6.513445375  7.034837120     0.209852682  0.174039636  0.162880338

VASP's OUTCAR for polymorph S5, relaxed in r2SCAN+D3(BJ)
  FREE ENERGIE OF THE ION-ELECTRON SYSTEM (eV)
  ---------------------------------------------------
  free  energy   TOTEN  =      -313.17841881 eV
  energy  without entropy=     -313.17841881  energy(sigma->0) =     -313.17841881
 Edisp (eV)   -2.39268
  in kB      -3.62410    -3.29319    -3.29625    -0.04078    -0.27586     0.01843
  external pressure =       -3.40 kB  Pullay stress =        0.00 kB
 VOLUME and BASIS-vectors are now :
 -----------------------------------------------------------------------------
  energy-cutoff  :      600.00
  volume of cell :      429.93
      direct lattice vectors                 reciprocal lattice vectors
     6.842131175  0.003239692  0.001882416     0.146124354  0.033778511  0.047051239
    -1.637808466  7.112207982 -0.019470096    -0.000080852  0.140726185  0.051685439
    -2.096140203 -3.248718463  8.842147653    -0.000031287  0.000302683  0.113198489
  length of vectors
     6.842132201  7.298376398  9.650468928     0.157185030  0.149917479  0.113198898

VASP's OUTCAR for polymorph S5, relaxed in r2SCAN+D4
  FREE ENERGIE OF THE ION-ELECTRON SYSTEM (eV)
  ---------------------------------------------------
  free  energy   TOTEN  =      -313.04155847 eV
  energy  without entropy=     -313.04155847  energy(sigma->0) =     -313.04155847
  Edisp (eV):   -2.24577
  in kB      -3.81172    -3.43136    -3.41996    -0.05950    -0.39841     0.05741
  external pressure =       -3.55 kB  Pullay stress =        0.00 kB
 VOLUME and BASIS-vectors are now :
 -----------------------------------------------------------------------------
  energy-cutoff  :      600.00
  volume of cell :      431.92
      direct lattice vectors                 reciprocal lattice vectors
     6.853091875  0.002831984  0.001855526     0.145892855  0.033777935  0.046994780
    -1.640860538  7.121409207 -0.024612674    -0.000072092  0.140583708  0.051697253
    -2.099342528 -3.259126432  8.859827331    -0.000030755  0.000383469  0.113002790
  length of vectors
     6.853092711  7.308043389  9.670867825     0.156952806  0.149787817  0.113003445

VASP's OUTCAR for polymorph S5, relaxed in r2SCAN+rVV10
  FREE ENERGIE OF THE ION-ELECTRON SYSTEM (eV)
  ---------------------------------------------------
  free  energy   TOTEN  =      -305.23306400 eV
  energy  without entropy=     -305.23306400  energy(sigma->0) =     -305.23306400
  in kB      -2.83585    -2.21432    -2.47200     0.14619    -0.07932     0.06672
  external pressure =       -2.51 kB  Pullay stress =        0.00 kB
 VOLUME and BASIS-vectors are now :
 -----------------------------------------------------------------------------
  energy-cutoff  :      600.00
  volume of cell :      426.19
      direct lattice vectors                 reciprocal lattice vectors
     6.827024633  0.007622089  0.002687136     0.146420133  0.034034329  0.047163674
    -1.645453845  7.081453090 -0.001800798    -0.000177862  0.141185700  0.051406141
    -2.092303058 -3.211499458  8.813064926    -0.000044680  0.000018472  0.113464027
  length of vectors
     6.827029417  7.270110004  9.610492925     0.157548732  0.150253202  0.113464037

VASP's OUTCAR for polymorph S9, relaxed in r2SCAN+D3(BJ)
  FREE ENERGIE OF THE ION-ELECTRON SYSTEM (eV)
  ---------------------------------------------------
  free  energy   TOTEN  =      -313.11372158 eV
  energy  without entropy=     -313.11372158  energy(sigma->0) =     -313.11372158
 Edisp (eV)   -2.44088
  in kB      -3.18487    -3.04601    -2.84879    -0.01872     0.10325    -0.02697
  external pressure =       -3.03 kB  Pullay stress =        0.00 kB
 VOLUME and BASIS-vectors are now :
 -----------------------------------------------------------------------------
  energy-cutoff  :      600.00
  volume of cell :      422.06
      direct lattice vectors                 reciprocal lattice vectors
     6.675407583 -0.003719814 -0.006459036     0.149868617  0.036503983  0.046186035
    -1.767335250  7.260717215 -0.003832457     0.000129132  0.137787431  0.054104766
    -1.852365129 -3.419841091  8.713655965     0.000111148  0.000087661  0.114820424
  length of vectors
     6.675411744  7.472717247  9.542241348     0.161016437  0.148029452  0.114820511

VASP's OUTCAR for polymorph S9, relaxed in r2SCAN+D4
  FREE ENERGIE OF THE ION-ELECTRON SYSTEM (eV)
  ---------------------------------------------------
  free  energy   TOTEN  =      -312.97341116 eV
  energy  without entropy=     -312.97341116  energy(sigma->0) =     -312.97341116
  Edisp (eV):   -2.29167
  in kB      -3.40532    -3.19713    -2.91423    -0.04305     0.11682    -0.03075
  external pressure =       -3.17 kB  Pullay stress =        0.00 kB
 VOLUME and BASIS-vectors are now :
 -----------------------------------------------------------------------------
  energy-cutoff  :      600.00
  volume of cell :      423.72
      direct lattice vectors                 reciprocal lattice vectors
     6.682428496 -0.005121765 -0.005308827     0.149710794  0.036514712  0.046084574
    -1.770717246  7.268114665 -0.006458275     0.000148456  0.137671455  0.054046353
    -1.852088276 -3.425537399  8.730906799     0.000091141  0.000124039  0.114603640
  length of vectors
     6.682432568  7.480706655  9.559982792     0.160842886  0.147900168  0.114603744

VASP's OUTCAR for polymorph S9, relaxed in r2SCAN+rVV10
  FREE ENERGIE OF THE ION-ELECTRON SYSTEM (eV)
  ---------------------------------------------------
  free  energy   TOTEN  =      -305.17026938 eV
  energy  without entropy=     -305.17026938  energy(sigma->0) =     -305.17026938
  in kB      -3.07613    -3.33067    -3.01194    -0.06277     0.20949     0.11607
  external pressure =       -3.14 kB  Pullay stress =        0.00 kB
 VOLUME and BASIS-vectors are now :
 -----------------------------------------------------------------------------
  energy-cutoff  :      600.00
  volume of cell :      418.99
      direct lattice vectors                 reciprocal lattice vectors
     6.656205460  0.020894148  0.008783505     0.150058640  0.036945485  0.046327597
    -1.780963807  7.246534545 -0.010311947    -0.000504331  0.137949935  0.054031076
    -1.841322414 -3.406876995  8.681111990    -0.000152428  0.000126484  0.115209923
  length of vectors
     6.656244049  7.462184756  9.505734295     0.161334468  0.148154636  0.115210094

VASP's OUTCAR for polymorph S6, relaxed in r2SCAN+D3(BJ)
  FREE ENERGIE OF THE ION-ELECTRON SYSTEM (eV)
  ---------------------------------------------------
  free  energy   TOTEN  =      -156.59132141 eV
  energy  without entropy=     -156.59132141  energy(sigma->0) =     -156.59132141
 Edisp (eV)   -1.20358
  in kB      -2.86139    -2.85623    -2.85100     0.04191     0.00009    -0.04076
  external pressure =       -2.86 kB  Pullay stress =        0.00 kB
 VOLUME and BASIS-vectors are now :
 -----------------------------------------------------------------------------
  energy-cutoff  :      600.00
  volume of cell :      213.74
      direct lattice vectors                 reciprocal lattice vectors
     4.877429616 -0.003968793  0.001568646     0.205008189 -0.044452977 -0.057016125
     1.474454586  6.796905243  0.002325532     0.000139164  0.147116290 -0.060491215
     2.367606375  2.648941059  6.447744021    -0.000049926 -0.000042246  0.155128694
  length of vectors
     4.877431483  6.954994077  7.361783184     0.217382758  0.159067310  0.155128708

VASP's OUTCAR for polymorph S6, relaxed in r2SCAN+D4
  FREE ENERGIE OF THE ION-ELECTRON SYSTEM (eV)
  ---------------------------------------------------
  free  energy   TOTEN  =      -156.52217199 eV
  energy  without entropy=     -156.52217199  energy(sigma->0) =     -156.52217199
  Edisp (eV):   -1.13056
  in kB      -2.85386    -2.83778    -2.83838     0.04536     0.00088    -0.04611
  external pressure =       -2.84 kB  Pullay stress =        0.00 kB
 VOLUME and BASIS-vectors are now :
 -----------------------------------------------------------------------------
  energy-cutoff  :      600.00
  volume of cell :      214.45
      direct lattice vectors                 reciprocal lattice vectors
     4.883640325 -0.006618229  0.001922203     0.204727652 -0.044310729 -0.056952671
     1.472644652  6.800703301  0.002580413     0.000223015  0.147018245 -0.060412457
     2.369648433  2.649588003  6.456718827    -0.000061038 -0.000045564  0.154918526
  length of vectors
     4.883645187  6.958322666  7.370533787     0.217072474  0.158946781  0.154918545

VASP's OUTCAR for polymorph S6, relaxed in r2SCAN+rVV10
  FREE ENERGIE OF THE ION-ELECTRON SYSTEM (eV)
  ---------------------------------------------------
  free  energy   TOTEN  =      -152.61375600 eV
  energy  without entropy=     -152.61375600  energy(sigma->0) =     -152.61375600
  in kB      -2.60809    -2.58689    -2.48174    -0.02259    -0.09519    -0.05426
  external pressure =       -2.56 kB  Pullay stress =        0.00 kB
 VOLUME and BASIS-vectors are now :
 -----------------------------------------------------------------------------
  energy-cutoff  :      600.00
  volume of cell :      212.37
      direct lattice vectors                 reciprocal lattice vectors
     4.867740272  0.015025224 -0.014453876     0.205398711 -0.044069220 -0.057740304
     1.456096879  6.792377823 -0.004405361    -0.000634763  0.147320601 -0.060630013
     2.373908118  2.652476964  6.420213474     0.000461980  0.000001874  0.155586467
  length of vectors
     4.867784920  6.946699505  7.340995494     0.217863878  0.159310266  0.155587153

VASP's OUTCAR for polymorph S3, relaxed in r2SCAN+D3(BJ)
  FREE ENERGIE OF THE ION-ELECTRON SYSTEM (eV)
  ---------------------------------------------------
  free  energy   TOTEN  =      -156.59995598 eV
  energy  without entropy=     -156.59995598  energy(sigma->0) =     -156.59995598
 Edisp (eV)   -1.24968
  in kB      -2.83276    -2.85103    -2.84923     0.02242     0.01837     0.00547
  external pressure =       -2.84 kB  Pullay stress =        0.00 kB
 VOLUME and BASIS-vectors are now :
 -----------------------------------------------------------------------------
  energy-cutoff  :      600.00
  volume of cell :      205.49
      direct lattice vectors                 reciprocal lattice vectors
     4.626018740 -0.008126947  0.004637507     0.216100248 -0.037654714  0.002196505
     1.145249126  6.572153858 -0.007304670     0.000336771  0.152021156 -0.069528733
     0.469364694  3.087614529  6.753190814    -0.000148035  0.000190294  0.148001435
  length of vectors
     4.626028203  6.671195939  7.440379887     0.219367316  0.167166953  0.148001631

VASP's OUTCAR for polymorph S3, relaxed in r2SCAN+D4
  FREE ENERGIE OF THE ION-ELECTRON SYSTEM (eV)
  ---------------------------------------------------
  free  energy   TOTEN  =      -156.52304273 eV
  energy  without entropy=     -156.52304273  energy(sigma->0) =     -156.52304273
  Edisp (eV):   -1.16884
  in kB      -2.88271    -2.90197    -2.88275     0.02379     0.02490     0.00481
  external pressure =       -2.89 kB  Pullay stress =        0.00 kB
 VOLUME and BASIS-vectors are now :
 -----------------------------------------------------------------------------
  energy-cutoff  :      600.00
  volume of cell :      206.14
      direct lattice vectors                 reciprocal lattice vectors
     4.627071639 -0.013192865  0.007562089     0.216009573 -0.037363419  0.002023392
     1.138320638  6.580305462 -0.012574894     0.000545885  0.151741794 -0.069284823
     0.470348908  3.085372824  6.761029956    -0.000240587  0.000324016  0.147775332
  length of vectors
     4.627096627  6.678050013  7.446628743     0.219226492  0.166812041  0.147775884

VASP's OUTCAR for polymorph S3, relaxed in r2SCAN+rVV10
  FREE ENERGIE OF THE ION-ELECTRON SYSTEM (eV)
  ---------------------------------------------------
  free  energy   TOTEN  =      -152.65303423 eV
  energy  without entropy=     -152.65303423  energy(sigma->0) =     -152.65303423
  in kB      -2.88680    -2.96080    -2.76525     0.01603     0.06562    -0.11603
  external pressure =       -2.87 kB  Pullay stress =        0.00 kB
 VOLUME and BASIS-vectors are now :
 -----------------------------------------------------------------------------
  energy-cutoff  :      600.00
  volume of cell :      204.87
      direct lattice vectors                 reciprocal lattice vectors
     4.625074398  0.011215482 -0.011547194     0.216308239 -0.037570243  0.001760537
     1.140699918  6.568702079  0.025527022    -0.000542746  0.152600147 -0.069173403
     0.477385877  3.065209782  6.758267501     0.000371635 -0.000640587  0.148231203
  length of vectors
     4.625102411  6.667060442  7.436234793     0.219553813  0.167547185  0.148233053

VASP's OUTCAR for polymorph S12, relaxed in r2SCAN+D3(BJ)
  FREE ENERGIE OF THE ION-ELECTRON SYSTEM (eV)
  ---------------------------------------------------
  free  energy   TOTEN  =      -156.56587628 eV
  energy  without entropy=     -156.56587628  energy(sigma->0) =     -156.56587628
 Edisp (eV)   -1.26087
  in kB      -2.96266    -3.05135    -3.12310     0.01611     0.02681    -0.00309
  external pressure =       -3.05 kB  Pullay stress =        0.00 kB
 VOLUME and BASIS-vectors are now :
 -----------------------------------------------------------------------------
  energy-cutoff  :      600.00
  volume of cell :      204.43
      direct lattice vectors                 reciprocal lattice vectors
     4.638687080  0.002042556 -0.000079818     0.215589051 -0.027120465 -0.065751944
     0.830961699  6.599263571  0.002602899    -0.000067463  0.151557236 -0.042294913
     2.271628325  1.864926391  6.679050072     0.000002603 -0.000059388  0.149737587
  length of vectors
     4.638687531  6.651374579  7.297119675     0.227018671  0.157348213  0.149737599

VASP's OUTCAR for polymorph S12, relaxed in r2SCAN+D4
  FREE ENERGIE OF THE ION-ELECTRON SYSTEM (eV)
  ---------------------------------------------------
  free  energy   TOTEN  =      -156.49222920 eV
  energy  without entropy=     -156.49222920  energy(sigma->0) =     -156.49222920
  Edisp (eV):   -1.18265
  in kB      -3.11467    -3.20202    -3.31155     0.03264     0.02530     0.03881
  external pressure =       -3.21 kB  Pullay stress =        0.00 kB
 VOLUME and BASIS-vectors are now :
 -----------------------------------------------------------------------------
  energy-cutoff  :      600.00
  volume of cell :      205.19
      direct lattice vectors                 reciprocal lattice vectors
     4.645660267  0.003256952 -0.000134315     0.215271773 -0.027124462 -0.065687853
     0.833934448  6.608699701  0.004036128    -0.000107334  0.151355070 -0.042292147
     2.275450967  1.869582986  6.685085794     0.000004390 -0.000091926  0.149610926
  length of vectors
     4.645661411  6.661109119  7.305024964     0.226699286  0.157152774  0.149610954

VASP's OUTCAR for polymorph S12, relaxed in r2SCAN+rVV10
  FREE ENERGIE OF THE ION-ELECTRON SYSTEM (eV)
  ---------------------------------------------------
  free  energy   TOTEN  =      -152.60687948 eV
  energy  without entropy=     -152.60687948  energy(sigma->0) =     -152.60687948
  in kB      -3.30022    -3.31590    -3.02380     0.01770     0.07173     0.10993
  external pressure =       -3.21 kB  Pullay stress =        0.00 kB
 VOLUME and BASIS-vectors are now :
 -----------------------------------------------------------------------------
  energy-cutoff  :      600.00
  volume of cell :      202.97
      direct lattice vectors                 reciprocal lattice vectors
     4.625506397  0.011400727 -0.021569570     0.216513058  0.027365522  0.083196870
    -0.841818712  6.579617364  0.026564466    -0.000174401  0.151789289  0.042829638
    -2.325342966 -1.885162015  6.671591819     0.000700691 -0.000515910  0.149987709
  length of vectors
     4.625570738  6.633304536  7.312399957     0.233556193  0.157716190  0.149990233

VASP's OUTCAR for polymorph S13, relaxed in r2SCAN+D3(BJ)
  FREE ENERGIE OF THE ION-ELECTRON SYSTEM (eV)
  ---------------------------------------------------
  free  energy   TOTEN  =      -313.12026175 eV
  energy  without entropy=     -313.12026175  energy(sigma->0) =     -313.12026175
 Edisp (eV)   -2.45746
  in kB      -2.80177    -3.03168    -2.83277     0.04137    -0.02242    -0.13871
  external pressure =       -2.89 kB  Pullay stress =        0.00 kB
 VOLUME and BASIS-vectors are now :
 -----------------------------------------------------------------------------
  energy-cutoff  :      600.00
  volume of cell :      419.38
      direct lattice vectors                 reciprocal lattice vectors
     4.716274568  0.003092064  0.000482562     0.212063819 -0.047332030 -0.010031290
     1.486808758  6.661284553  0.000620229    -0.000096139  0.150144745 -0.022457317
     1.077428193  1.997654618 13.351272266    -0.000007660 -0.000005264  0.074900635
  length of vectors
     4.716275606  6.825196888 13.542819005     0.217513243  0.151814969  0.074900635

VASP's OUTCAR for polymorph S13, relaxed in r2SCAN+D4
  FREE ENERGIE OF THE ION-ELECTRON SYSTEM (eV)
  ---------------------------------------------------
  free  energy   TOTEN  =      -312.97587425 eV
  energy  without entropy=     -312.97587425  energy(sigma->0) =     -312.97587425
  Edisp (eV):   -2.30501
  in kB      -2.62094    -2.84488    -2.67287     0.06399    -0.02905    -0.11389
  external pressure =       -2.71 kB  Pullay stress =        0.00 kB
 VOLUME and BASIS-vectors are now :
 -----------------------------------------------------------------------------
  energy-cutoff  :      600.00
  volume of cell :      420.78
      direct lattice vectors                 reciprocal lattice vectors
     4.724087839  0.001799374  0.000846158     0.211700859 -0.047215809 -0.010041193
     1.487436730  6.668988499  0.000990623    -0.000053098  0.149962955 -0.022452735
     1.079693904  2.000305156 13.357586273    -0.000013407 -0.000008131  0.074866126
  length of vectors
     4.724088257  6.832852743 13.549615149     0.217134548  0.151634482  0.074866128
